# Ordering by a cluster expansion and Monte Carlo: K8MnZn2Co2Cu2PtF24

DFT here is VASP in r²SCAN+rVV10.

## The cells

The lattice of K8MnZn2Co2Cu2PtF24 (F1), in its primitive cell (Å, degrees and fractional coordinates), with the shared sites' fillings Mn 0.125, Co 0.25, Cu 0.25, Zn 0.25, Pt 0.125
Imma; a 5.791, b 5.791, c 5.791, α 120.4, β 89.5, γ 120.2
F 0.224 0.974 0.250
F 0.264 0.500 0.264
F 0.264 0.000 0.764
F 0.736 0.500 0.736
F 0.776 0.026 0.750
F 0.736 0.000 0.236
K 0.251 0.501 0.750
K 0.749 0.499 0.250
Mn/Co/Cu/Zn/Pt 0.500 0.000 0.500
Mn/Co/Cu/Zn/Pt 0.000 0.000 0.000

The last line of VASP's OSZICAR on the fine mesh, in eV for the primitive cell
F2-14, 40 atoms: 1 F= -.36917690E+03 E0= -.36917690E+03  d E =-.729626E-23  mag=    11.0006
F1-18, 40 atoms: 1 F= -.36897876E+03 E0= -.36897876E+03  d E =-.633656E-10  mag=    13.0000
F1-SQS, 40 atoms: 1 F= -.36864775E+03 E0= -.36862579E+03  d E =-.439194E-01  mag=    14.3370

Orderings in DFT, in meV per atom from the lowest. Those without an earlier name are named O with their rank
| Ordering | Atoms | Space group | Volume (Å³/atom) | Gap in r²SCAN+rVV10 (eV) | DFT | Predicted with it left out |
| --- | --- | --- | --- | --- | --- | --- |
| F2-14 | 40 | P1 | 13.62 | 0.607 | 0.00 | 2.22 |
| S1 | 40 | P1 | 13.62 | 0.563 | 1.45 | −0.16 |
| S9 | 40 | P1 | 13.62 | 0.542 | 2.05 | 2.03 |
| F2-2 | 40 | P-1 | 13.63 | 0.540 | 2.32 | 4.29 |
| O5 | 40 | P1 | 13.63 | 0.367 | 3.34 | 2.40 |
| F1-18 | 40 | P1 | 13.65 | 0.250 | 4.95 | 6.75 |
| F2-5 | 40 | P1 | 13.69 | 0.184 | 5.22 | 8.74 |
| O8 | 40 | P-1 | 13.63 | 0.112 | 5.96 | 3.41 |
| O9 | 40 | P1 | 13.63 | 0.258 | 7.16 | 6.34 |
| O10 | 40 | P1 | 13.54 | 0.461 | 9.40 | 10.99 |
| F1-SQS | 40 | P1 | 13.57 | 0.000 | 13.78 | 8.05 |

## Every temperature

Canonical Monte Carlo (mchammer), cooling 16 boxes of 8×8×12 cells with 1536 shared sites, for about 88 kept sweeps at each temperature. Energies are from the lowest ordering in DFT, and ± is the standard error over the boxes. Vibrations are left out. The random limit, as the mean of 60 random fillings of one box, has 7.15 meV per atom (its height over that ordering's fitted energy varies by ± 1.20 over refits), and an entropy of 0.3119 k per atom, from which the rest is integrated. Its error grows on cooling, and can take it below zero
| T (K) | Energy (meV/atom) | Heat capacity (k per shared site) | Entropy (k/atom) | Free energy (meV/atom) |
| --- | --- | --- | --- | --- |
| 40000 | 7.05 ± 0.01 | 0.000 ± 0.000 | 0.3119 | −1068.05 |
| 16000 | 6.83 ± 0.01 | 0.001 ± 0.000 | 0.3118 | −423.05 |
| 9000 | 6.56 ± 0.01 | 0.004 ± 0.000 | 0.3115 | −235.04 |
| 6000 | 6.21 ± 0.01 | 0.009 ± 0.001 | 0.3110 | −154.56 |
| 4000 | 5.69 ± 0.01 | 0.023 ± 0.002 | 0.3097 | −101.06 |
| 3000 | 5.14 ± 0.01 | 0.042 ± 0.002 | 0.3078 | −74.44 |
| 2400 | 4.56 ± 0.01 | 0.071 ± 0.004 | 0.3053 | −58.58 |
| 2000 | 3.91 ± 0.01 | 0.121 ± 0.005 | 0.3018 | −48.11 |
| 1700 | 3.12 ± 0.02 | 0.178 ± 0.011 | 0.2969 | −40.37 |
| 1450 | 1.95 ± 0.04 | 0.284 ± 0.020 | 0.2882 | −34.06 |
| 1200 | −0.24 ± 0.10 | 0.559 ± 0.049 | 0.2688 | −28.04 |
| 1050 | −2.07 ± 0.07 | 0.473 ± 0.044 | 0.2499 | −24.68 |
| 900 | −3.88 ± 0.06 | 0.659 ± 0.078 | 0.2281 | −21.58 |
| 879 | −4.43 ± 0.05 | 0.762 ± 0.053 | 0.2210 | −21.17 |
| 845 | −4.94 ± 0.03 | 0.725 ± 0.072 | 0.2141 | −20.53 |
| 811 | −5.39 ± 0.03 | 0.656 ± 0.048 | 0.2078 | −19.91 |
| 780 | −5.70 ± 0.02 | 0.568 ± 0.035 | 0.2034 | −19.37 |
| 743 | −6.11 ± 0.01 | 0.513 ± 0.032 | 0.1970 | −18.73 |
| 710 | −6.39 ± 0.01 | 0.452 ± 0.033 | 0.1926 | −18.17 |
| 680 | −6.65 ± 0.01 | 0.440 ± 0.024 | 0.1882 | −17.68 |
| 642 | −6.92 ± 0.01 | 0.366 ± 0.018 | 0.1835 | −17.07 |
| 600 | −7.23 ± 0.01 | 0.380 ± 0.026 | 0.1777 | −16.42 |
| 574 | −7.40 ± 0.01 | 0.341 ± 0.022 | 0.1743 | −16.02 |
| 541 | −7.61 ± 0.01 | 0.285 ± 0.014 | 0.1701 | −15.53 |
| 520 | −7.70 ± 0.01 | 0.271 ± 0.013 | 0.1680 | −15.23 |
| 450 | −8.04 ± 0.01 | 0.209 ± 0.015 | 0.1598 | −14.24 |
| 390 | −8.33 ± 0.01 | 0.277 ± 0.036 | 0.1519 | −13.43 |
| 340 | −8.65 ± 0.01 | 0.356 ± 0.038 | 0.1417 | −12.80 |
| 300 | −8.96 ± 0.01 | 0.316 ± 0.068 | 0.1301 | −12.33 |
| 260 | −9.21 ± 0.01 | 0.258 ± 0.026 | 0.1200 | −11.89 |
| 225 | −9.42 ± 0.01 | 0.244 ± 0.020 | 0.1098 | −11.55 |
| 195 | −9.57 ± 0.01 | 0.218 ± 0.020 | 0.1012 | −11.27 |
| 170 | −9.69 ± 0.00 | 0.201 ± 0.020 | 0.0939 | −11.06 |
| 145 | −9.83 ± 0.01 | 0.299 ± 0.047 | 0.0836 | −10.87 |
| 125 | −9.98 ± 0.01 | 0.293 ± 0.036 | 0.0701 | −10.74 |
| 105 | −10.15 ± 0.01 | 0.253 ± 0.040 | 0.0527 | −10.63 |
| 90 | −10.26 ± 0.01 | 0.193 ± 0.026 | 0.0404 | −10.57 |
| 75 | −10.33 ± 0.01 | 0.192 ± 0.038 | 0.0300 | −10.52 |
| 62 | −10.38 ± 0.01 | 0.085 ± 0.012 | 0.0216 | −10.49 |
| 50 | −10.40 ± 0.01 | 0.072 ± 0.018 | 0.0161 | −10.47 |
| 40 | −10.42 ± 0.01 | 0.033 ± 0.007 | 0.0116 | −10.46 |

Order of Mn/Co/Cu/Zn/Pt in those boxes. α is the Warren–Cowley parameter of a shell, with its number of neighbours: negative where unlike neighbours are commoner than by chance. The strongest wave's share of the occupations' variance, and the correlation beyond a quarter of the box along each axis (a root mean square), are near 0 without long-range order
| T (K) | α at 4.08 Å (4) | α at 4.11 Å (2) | α at 5.76 Å (2) | α at 5.78 Å (2) | α at 5.79 Å (8) | Strongest wave | Far along a | Far along b | Far along c |
| --- | --- | --- | --- | --- | --- | --- | --- | --- | --- |
| 40000 | 0.001 | −0.001 | −0.001 | 0.000 | −0.001 | 0.007 | 0.01 | 0.01 | 0.01 |
| 16000 | 0.004 | 0.003 | −0.003 | 0.001 | 0.000 | 0.006 | 0.01 | 0.01 | 0.01 |
| 9000 | 0.005 | 0.006 | 0.001 | 0.001 | −0.001 | 0.006 | 0.01 | 0.01 | 0.01 |
| 6000 | 0.010 | 0.010 | 0.000 | 0.002 | 0.001 | 0.006 | 0.01 | 0.01 | 0.01 |
| 4000 | 0.013 | 0.015 | 0.002 | 0.003 | 0.003 | 0.007 | 0.01 | 0.01 | 0.01 |
| 3000 | 0.020 | 0.024 | 0.007 | 0.005 | 0.006 | 0.007 | 0.01 | 0.01 | 0.01 |
| 2400 | 0.027 | 0.030 | 0.007 | 0.010 | 0.013 | 0.007 | 0.01 | 0.01 | 0.01 |
| 2000 | 0.032 | 0.038 | 0.016 | 0.014 | 0.019 | 0.007 | 0.01 | 0.01 | 0.01 |
| 1700 | 0.041 | 0.045 | 0.023 | 0.022 | 0.027 | 0.008 | 0.01 | 0.01 | 0.01 |
| 1450 | 0.057 | 0.063 | 0.040 | 0.042 | 0.045 | 0.012 | 0.02 | 0.02 | 0.02 |
| 1200 | 0.084 | 0.095 | 0.079 | 0.079 | 0.084 | 0.035 | 0.04 | 0.04 | 0.03 |
| 1050 | 0.107 | 0.119 | 0.115 | 0.124 | 0.124 | 0.073 | 0.08 | 0.08 | 0.05 |
| 900 | 0.118 | 0.129 | 0.155 | 0.187 | 0.174 | 0.126 | 0.15 | 0.14 | 0.08 |
| 879 | 0.108 | 0.119 | 0.175 | 0.214 | 0.197 | 0.151 | 0.19 | 0.18 | 0.09 |
| 845 | 0.101 | 0.112 | 0.193 | 0.239 | 0.218 | 0.167 | 0.21 | 0.21 | 0.09 |
| 811 | 0.092 | 0.103 | 0.210 | 0.260 | 0.237 | 0.181 | 0.24 | 0.24 | 0.09 |
| 780 | 0.089 | 0.099 | 0.221 | 0.274 | 0.250 | 0.190 | 0.25 | 0.25 | 0.10 |
| 743 | 0.083 | 0.094 | 0.235 | 0.295 | 0.266 | 0.202 | 0.28 | 0.27 | 0.10 |
| 710 | 0.080 | 0.091 | 0.245 | 0.307 | 0.278 | 0.211 | 0.29 | 0.29 | 0.10 |
| 680 | 0.078 | 0.090 | 0.252 | 0.319 | 0.288 | 0.218 | 0.30 | 0.30 | 0.11 |
| 642 | 0.077 | 0.089 | 0.261 | 0.331 | 0.298 | 0.225 | 0.31 | 0.31 | 0.11 |
| 600 | 0.077 | 0.090 | 0.270 | 0.346 | 0.310 | 0.234 | 0.33 | 0.33 | 0.11 |
| 574 | 0.078 | 0.091 | 0.275 | 0.354 | 0.315 | 0.238 | 0.34 | 0.34 | 0.11 |
| 541 | 0.079 | 0.093 | 0.280 | 0.364 | 0.323 | 0.244 | 0.35 | 0.35 | 0.12 |
| 520 | 0.080 | 0.096 | 0.283 | 0.368 | 0.326 | 0.246 | 0.35 | 0.35 | 0.12 |
| 450 | 0.086 | 0.104 | 0.294 | 0.384 | 0.339 | 0.255 | 0.36 | 0.36 | 0.12 |
| 390 | 0.096 | 0.116 | 0.306 | 0.400 | 0.352 | 0.260 | 0.37 | 0.37 | 0.13 |
| 340 | 0.115 | 0.140 | 0.328 | 0.424 | 0.372 | 0.264 | 0.37 | 0.37 | 0.13 |
| 300 | 0.134 | 0.166 | 0.355 | 0.443 | 0.394 | 0.265 | 0.38 | 0.38 | 0.13 |
| 260 | 0.145 | 0.186 | 0.376 | 0.463 | 0.409 | 0.265 | 0.38 | 0.38 | 0.13 |
| 225 | 0.153 | 0.206 | 0.397 | 0.479 | 0.422 | 0.266 | 0.38 | 0.38 | 0.14 |
| 195 | 0.156 | 0.219 | 0.415 | 0.490 | 0.430 | 0.265 | 0.38 | 0.38 | 0.14 |
| 170 | 0.148 | 0.232 | 0.436 | 0.508 | 0.428 | 0.265 | 0.38 | 0.38 | 0.14 |
| 145 | 0.132 | 0.251 | 0.470 | 0.534 | 0.425 | 0.264 | 0.38 | 0.38 | 0.14 |
| 125 | 0.097 | 0.294 | 0.519 | 0.591 | 0.387 | 0.264 | 0.39 | 0.39 | 0.14 |
| 105 | 0.048 | 0.348 | 0.584 | 0.666 | 0.336 | 0.264 | 0.41 | 0.41 | 0.14 |
| 90 | 0.019 | 0.384 | 0.625 | 0.714 | 0.305 | 0.265 | 0.42 | 0.43 | 0.14 |
| 75 | 0.000 | 0.408 | 0.653 | 0.746 | 0.283 | 0.265 | 0.44 | 0.44 | 0.14 |
| 62 | −0.012 | 0.424 | 0.676 | 0.772 | 0.270 | 0.265 | 0.45 | 0.45 | 0.14 |
| 50 | −0.019 | 0.432 | 0.684 | 0.781 | 0.264 | 0.265 | 0.45 | 0.45 | 0.15 |
| 40 | −0.023 | 0.436 | 0.694 | 0.791 | 0.261 | 0.265 | 0.45 | 0.46 | 0.15 |

The three sizes side by side, as 4×6×6 / 6×8×8 / 8×8×12 cells, with about 2132 / 260 / 88 kept sweeps at each temperature. A larger box whose energy stays above a smaller one's may have fallen out of equilibrium, and its entropy is then too high
| T (K) | Energy (meV/atom) | Heat capacity (k per shared site) | Strongest wave of Mn/Co/Cu/Zn/Pt |
| --- | --- | --- | --- |
| 40000 | 7.08 / 7.07 / 7.05 | 0.00 / 0.00 / 0.00 | 0.03 / 0.01 / 0.01 |
| 16000 | 6.88 / 6.84 / 6.83 | 0.00 / 0.00 / 0.00 | 0.03 / 0.01 / 0.01 |
| 9000 | 6.60 / 6.56 / 6.56 | 0.00 / 0.00 / 0.00 | 0.03 / 0.01 / 0.01 |
| 6000 | 6.28 / 6.23 / 6.21 | 0.01 / 0.01 / 0.01 | 0.03 / 0.01 / 0.01 |
| 4000 | 5.75 / 5.72 / 5.69 | 0.02 / 0.02 / 0.02 | 0.03 / 0.01 / 0.01 |
| 3000 | 5.21 / 5.18 / 5.14 | 0.04 / 0.04 / 0.04 | 0.03 / 0.01 / 0.01 |
| 2400 | 4.68 / 4.60 / 4.56 | 0.07 / 0.08 / 0.07 | 0.03 / 0.01 / 0.01 |
| 2000 | 4.05 / 3.95 / 3.91 | 0.11 / 0.13 / 0.12 | 0.03 / 0.01 / 0.01 |
| 1700 | 3.33 / 3.21 / 3.12 | 0.17 / 0.18 / 0.18 | 0.03 / 0.01 / 0.01 |
| 1450 | 2.41 / 2.16 / 1.95 | 0.27 / 0.30 / 0.28 | 0.04 / 0.02 / 0.01 |
| 1200 | 0.86 / 0.24 / −0.24 | 0.43 / 0.50 / 0.56 | 0.05 / 0.03 / 0.03 |
| 1050 | −0.33 / −1.22 / −2.07 | 0.51 / 0.52 / 0.47 | 0.06 / 0.05 / 0.07 |
| 900 | −1.62 / −2.75 / −3.88 | 0.51 / 0.51 / 0.66 | 0.08 / 0.07 / 0.13 |
| 879 | −1.77 / −2.96 / −4.43 | 0.51 / 0.58 / 0.76 | 0.08 / 0.07 / 0.15 |
| 845 | −2.12 / −3.31 / −4.94 | 0.54 / 0.66 / 0.73 | 0.09 / 0.08 / 0.17 |
| 811 | −2.44 / −3.75 / −5.39 | 0.55 / 0.70 / 0.66 | 0.09 / 0.10 / 0.18 |
| 780 | −2.74 / −4.07 / −5.70 | 0.60 / 0.70 / 0.57 | 0.10 / 0.09 / 0.19 |
| 743 | −3.18 / −4.59 / −6.11 | 0.69 / 0.72 / 0.51 | 0.11 / 0.10 / 0.20 |
| 710 | −3.55 / −5.02 / −6.39 | 0.73 / 0.64 / 0.45 | 0.12 / 0.11 / 0.21 |
| 680 | −4.08 / −5.39 / −6.65 | 0.83 / 0.59 / 0.44 | 0.14 / 0.12 / 0.22 |
| 642 | −4.59 / −5.83 / −6.92 | 0.79 / 0.52 / 0.37 | 0.15 / 0.15 / 0.22 |
| 600 | −5.03 / −6.24 / −7.23 | 0.65 / 0.44 / 0.38 | 0.15 / 0.16 / 0.23 |
| 574 | −5.42 / −6.44 / −7.40 | 0.61 / 0.42 / 0.34 | 0.18 / 0.17 / 0.24 |
| 541 | −5.75 / −6.67 / −7.61 | 0.57 / 0.35 / 0.28 | 0.20 / 0.17 / 0.24 |
| 520 | −5.95 / −6.79 / −7.70 | 0.43 / 0.31 / 0.27 | 0.21 / 0.17 / 0.25 |
| 450 | −6.36 / −7.20 / −8.04 | 0.31 / 0.26 / 0.21 | 0.21 / 0.18 / 0.25 |
| 390 | −6.67 / −7.49 / −8.33 | 0.24 / 0.28 / 0.28 | 0.22 / 0.19 / 0.26 |
| 340 | −6.89 / −7.82 / −8.65 | 0.26 / 0.34 / 0.36 | 0.22 / 0.19 / 0.26 |
| 300 | −7.09 / −8.12 / −8.96 | 0.33 / 0.39 / 0.32 | 0.23 / 0.20 / 0.26 |
| 260 | −7.34 / −8.45 / −9.21 | 0.39 / 0.32 / 0.26 | 0.24 / 0.21 / 0.27 |
| 225 | −7.56 / −8.70 / −9.42 | 0.41 / 0.34 / 0.24 | 0.25 / 0.21 / 0.27 |
| 195 | −7.78 / −8.88 / −9.57 | 0.37 / 0.27 / 0.22 | 0.26 / 0.22 / 0.27 |
| 170 | −7.95 / −9.03 / −9.69 | 0.38 / 0.24 / 0.20 | 0.27 / 0.23 / 0.26 |
| 145 | −8.10 / −9.19 / −9.83 | 0.36 / 0.35 / 0.30 | 0.27 / 0.23 / 0.26 |
| 125 | −8.24 / −9.32 / −9.98 | 0.36 / 0.36 / 0.29 | 0.28 / 0.23 / 0.26 |
| 105 | −8.39 / −9.49 / −10.15 | 0.45 / 0.36 / 0.25 | 0.28 / 0.24 / 0.26 |
| 90 | −8.50 / −9.59 / −10.26 | 0.35 / 0.21 / 0.19 | 0.28 / 0.24 / 0.26 |
| 75 | −8.60 / −9.65 / −10.33 | 0.22 / 0.17 / 0.19 | 0.29 / 0.24 / 0.26 |
| 62 | −8.64 / −9.70 / −10.38 | 0.14 / 0.11 / 0.08 | 0.29 / 0.24 / 0.26 |
| 50 | −8.66 / −9.72 / −10.40 | 0.07 / 0.05 / 0.07 | 0.29 / 0.24 / 0.26 |
| 40 | −8.67 / −9.73 / −10.42 | 0.03 / 0.03 / 0.03 | 0.29 / 0.24 / 0.26 |
